# A search for the full decomposition for S74: Li2Pb3XeO9

Its self-consistent runs, the preliminary ones and those for corrections included. Energies and band edges depend on the cutoff and k-points, and different programs and functionals share no zero
| Program | Functional | Cutoff (eV) | Cell | Å³/atom | k-points | Energy (eV) | Pressure (GPa) | Largest force (eV/Å) |
| --- | --- | --- | --- | --- | --- | --- | --- | --- |
| VASP | r2scan+rvv10 (spin) | 500 | O8 | 12.975 | 12 | −45.84282 |  | 0.6843 |
| VASP | r2scan+rvv10 (spin) | 600 | O8 | 16.455 | 12 | −46.56322 | 0.073 | 0.0369 |
| VASP | r2scan+rvv10 (spin) | 600 | O8 | 16.382 | 9 | −46.56355 | 0.006 | 0.0039 |
| VASP | r2scan+rvv10 | 500 | O8 | 16.382 | 9 | −40.87446 |  | 0.2175 |
| VASP | r2scan+rvv10 (spin) | 500 | O8 | 16.382 | 9 | −46.54379 |  | 0.1064 |
| VASP | r2scan+rvv10 (spin) | 500 | O8 | 16.382 | 9 | −46.54180 |  | 0.0977 |
| VASP | r2scan+rvv10 (spin) | 500 | O16 | 16.382 | 9 | −93.07050 |  | 0.0945 |
| VASP | r2scan+rvv10 (spin) | 500 | O16 | 16.382 | 10 | −93.08611 |  | 0.0901 |
| VASP | r2scan+rvv10 (spin) | 600 | O8 | 16.382 | 26 | −46.56329 | −0.103 | 0.0045 |
| VASP | r2scan+rvv10 (spin) | 500 | O8 | 12.975 | 24 | −45.84319 |  | 0.6848 |
| VASP | r2scan+rvv10 (spin) | 500 | O8 | 12.975 | 24 | −46.15198 |  | 0.6853 |
| VASP | r2scan+rvv10 (spin) | 500 | O16 | 12.975 | 22 | −92.15458 |  | 0.7489 |
| VASP | r2scan+rvv10 (spin) | 500 | Xe4 | 72.610 | 8 | −93.58586 |  | 0.0000 |
| VASP | r2scan+rvv10 | 600 | Xe4 | 57.810 | 4 | −93.69033 | −0.002 | 0.0000 |
| VASP | r2scan+rvv10 | 600 | Xe4 | 57.743 | 8 | −93.69119 | −0.000 | 0.0000 |
| VASP | r2scan+rvv10 | 600 | Xe4 | 57.743 | 16 | −93.69341 | −0.006 | 0.0000 |
| VASP | r2scan+rvv10 (spin) | 500 | Pb4O8 | 13.766 | 12 | −280.52126 |  | 0.0441 |
| VASP | r2scan+rvv10 | 600 | Pb4O8 | 13.588 | 16 | −280.52996 | −0.017 | 0.0040 |
| VASP | r2scan+rvv10 | 600 | Pb4O8 | 13.588 | 63 | −280.52738 | −0.107 | 0.0038 |
| VASP | r2scan+rvv10 (spin) | 500 | Li4Pb2O6 | 10.716 | 14 | −181.44897 |  | 0.0683 |
| VASP | r2scan+rvv10 | 600 | Li4Pb2O6 | 10.534 | 10 | −181.46928 | 0.095 | 0.0330 |
| VASP | r2scan+rvv10 | 600 | Li4Pb2O6 | 10.534 | 55 | −181.47523 | 0.113 | 0.0326 |
| VASP | r2scan+rvv10 (spin) | 500 | Li1Pb1 | 22.267 | 10 | −60.14783 |  | 0.0000 |
| VASP | r2scan+rvv10 | 600 | Li1Pb1 | 21.941 | 28 | −60.26334 | −0.003 | 0.0000 |
| VASP | r2scan+rvv10 | 600 | Li1Pb1 | 21.941 | 110 | −60.25994 | −0.200 | 0.0000 |
